# A pull to the peak of the stress for S2: Cr2SnCl10

Its self-consistent runs, the preliminary ones and those for corrections included. Energies and band edges depend on the program, functional, cutoff and k-points. A gap that is reported also takes in k-points off these meshes
| Program | Functional | Cutoff (eV) | Cell | Å³/atom | k-points | Energy (eV) | Band edges on its mesh (eV) | Pressure (GPa) | Largest force (eV/Å) |
| --- | --- | --- | --- | --- | --- | --- | --- | --- | --- |
| Our DFT code | r2scan+rvv10 (spin) | 500 | Cr8Sn4Cl40 | 27.712 | 4 | −94587.47334 | 1.5916 4.1719 | −0.015 | 0.0238 |
| Our DFT code | r2scan+rvv10 (spin) | 500 | Cr8Sn4Cl40 | 27.791 | 4 | −94587.47468 | 1.5701 4.1496 | 0.001 | 0.0009 |
| Our DFT code | r2scan+rvv10 (spin) | 500 | Cr8Sn4Cl40 | 27.791 | 12 | −94587.47472 | 1.5738 4.1448 | 0.001 | 0.0010 |
| Our DFT code | r2scan+rvv10 (spin) | 500 | Cr8Sn4Cl40 | 27.912 | 6 | −94587.45844 | 1.5339 4.0951 | −0.097 | 0.0015 |
| Our DFT code | r2scan+rvv10 (spin) | 500 | Cr8Sn4Cl40 | 28.192 | 6 | −94587.45415 | 1.4395 4.0036 | −0.194 | 0.0009 |
| Our DFT code | r2scan+rvv10 (spin) | 500 | Cr8Sn4Cl40 | 28.192 | 6 | −94587.44560 | 1.4246 3.9880 | −0.264 | 0.0010 |
| Our DFT code | r2scan+rvv10 (spin) | 500 | Cr8Sn4Cl40 | 27.910 | 6 | −94587.45057 | 1.5235 4.0854 | −0.143 | 0.0017 |
| Our DFT code | r2scan+rvv10 (spin) | 500 | Cr8Sn4Cl40 | 27.976 | 6 | −94587.45875 | 1.5127 4.0745 | −0.120 | 0.0012 |
| Our DFT code | r2scan+rvv10 (spin) | 500 | Cr8Sn4Cl40 | 27.969 | 6 | −94587.45877 | 1.5147 4.0765 | −0.119 | 0.0022 |
| Our DFT code | r2scan+rvv10 (spin) | 500 | Cr8Sn4Cl40 | 28.493 | 6 | −94587.23338 | 1.3528 3.8371 | −0.429 | 0.0009 |
| Our DFT code | r2scan+rvv10 (spin) | 500 | Cr8Sn4Cl40 | 29.166 | 6 | −94586.57016 | 1.1412 3.4677 | −0.779 | 0.0016 |
| Our DFT code | r2scan+rvv10 (spin) | 500 | Cr8Sn4Cl40 | 29.234 | 6 | −94586.57065 | 1.1175 3.4438 | −0.811 | 0.0009 |
| Our DFT code | r2scan+rvv10 (spin) | 500 | Cr8Sn4Cl40 | 29.949 | 6 | −94585.54938 | 0.8860 3.0642 | −1.144 | 0.0020 |
| Our DFT code | r2scan+rvv10 (spin) | 500 | Cr8Sn4Cl40 | 30.640 | 6 | −94584.21006 | 0.6583 2.6976 | −1.442 | 0.0046 |
| Our DFT code | r2scan+rvv10 (spin) | 500 | Cr8Sn4Cl40 | 30.586 | 6 | −94584.21075 | 0.6707 2.7091 | −1.449 | 0.0067 |
| Our DFT code | r2scan+rvv10 (spin) | 500 | Cr8Sn4Cl40 | 31.196 | 6 | −94582.58670 | 0.4618 2.3678 | −1.719 | 0.0050 |
| Our DFT code | r2scan+rvv10 (spin) | 500 | Cr8Sn4Cl40 | 31.779 | 6 | −94580.70808 | 0.2788 2.0391 | −1.963 | 0.0040 |
| Our DFT code | r2scan+rvv10 (spin) | 500 | Cr8Sn4Cl40 | 31.884 | 6 | −94580.70899 | 0.2504 2.0115 | −1.988 | 0.0059 |
| Our DFT code | r2scan+rvv10 (spin) | 500 | Cr8Sn4Cl40 | 32.551 | 6 | −94578.61546 | 0.0915 1.6711 | −2.202 | 0.0068 |
| Our DFT code | r2scan+rvv10 (spin) | 500 | Cr8Sn4Cl40 | 33.198 | 6 | −94581.85265 | 0.5074 2.0500 | 0.322 | 0.0070 |
| Our DFT code | r2scan+rvv10 (spin) | 500 | Cr8Sn4Cl40 | 33.299 | 6 | −94582.38560 | 0.4967 2.0280 | 0.063 | 0.0024 |
| Our DFT code | r2scan+rvv10 (spin) | 500 | Cr8Sn4Cl40 | 32.852 | 6 | −94583.10469 | 0.7121 2.5250 | 0.276 | 0.0045 |
| Our DFT code | r2scan+rvv10 (spin) | 500 | Cr8Sn4Cl40 | 32.398 | 6 | −94583.38287 | 0.7876 2.6241 | 0.051 | 0.0028 |
| Our DFT code | r2scan+rvv10 (spin) | 500 | Cr8Sn4Cl40 | 31.575 | 6 | −94583.67886 | 0.9773 2.8383 | −0.171 | 0.0078 |
| Our DFT code | r2scan+rvv10 (spin) | 500 | Cr8Sn4Cl40 | 30.713 | 6 | −94583.97226 | 1.1707 3.0456 | −0.355 | 0.0068 |
| Our DFT code | r2scan+rvv10 (spin) | 500 | Cr8Sn4Cl40 | 29.721 | 6 | −94584.25607 | 1.4138 3.3200 | −0.424 | 0.0017 |
| Our DFT code | r2scan+rvv10 (spin) | 500 | Cr8Sn4Cl40 | 28.503 | 6 | −94584.39967 | 1.7717 3.7217 | −0.218 | 0.0089 |
| Our DFT code | r2scan+rvv10 (spin) | 500 | Cr8Sn4Cl40 | 28.579 | 6 | −94584.42722 | 1.7487 3.6932 | −0.224 | 0.0056 |
| Our DFT code | r2scan+rvv10 (spin) | 500 | Cr8Sn4Cl40 | 28.187 | 6 | −94584.47650 | 1.8844 3.8288 | −0.025 | 0.0051 |
| Our DFT code | r2scan+rvv10 (spin) | 500 | Cr8Sn4Cl40 | 27.966 | 6 | −94584.48830 | 1.9622 3.9140 | 0.093 | 0.0061 |
| Our DFT code | r2scan+rvv10 (spin) | 500 | Cr8Sn4Cl40 | 27.907 | 6 | −94584.49107 | 1.9835 3.9371 | 0.122 | 0.0020 |
| Our DFT code | r2scan+rvv10 (spin) | 500 | Cr8Sn4Cl40 | 27.865 | 6 | −94584.49064 | 1.9993 3.9593 | 0.153 | 0.0052 |
| Our DFT code | r2scan+rvv10 (spin) | 500 | Cr8Sn4Cl40 | 32.220 | 6 | −94579.68641 | 0.1682 1.8386 | −2.097 | 0.0042 |
| Our DFT code | r2scan+rvv10 (spin) | 500 | Cr8Sn4Cl40 | 32.877 | 6 | −94581.95579 | 0.5938 2.1263 | 0.304 | 0.0074 |
| Our DFT code | r2scan+rvv10 (spin) | 500 | Cr8Sn4Cl40 | 32.973 | 6 | −94582.44360 | 0.5817 2.1024 | 0.062 | 0.0065 |
| Our DFT code | r2scan+rvv10 (spin) | 500 | Cr8Sn4Cl40 | 32.564 | 6 | −94582.71120 | 0.6898 2.2071 | −0.044 | 0.0037 |
| Our DFT code | r2scan+rvv10 (spin) | 500 | Cr8Sn4Cl40 | 31.900 | 6 | −94583.30924 | 0.9467 2.7660 | 0.186 | 0.0115 |
| Our DFT code | r2scan+rvv10 (spin) | 500 | Cr8Sn4Cl40 | 31.206 | 6 | −94583.58602 | 1.0979 2.9335 | −0.005 | 0.0102 |
| Our DFT code | r2scan+rvv10 (spin) | 500 | Cr8Sn4Cl40 | 30.440 | 6 | −94583.87104 | 1.2738 3.1359 | −0.173 | 0.0068 |
| Our DFT code | r2scan+rvv10 (spin) | 500 | Cr8Sn4Cl40 | 29.576 | 6 | −94584.14856 | 1.4828 3.3765 | −0.277 | 0.0027 |
| Our DFT code | r2scan+rvv10 (spin) | 500 | Cr8Sn4Cl40 | 28.532 | 6 | −94584.30656 | 1.7855 3.7202 | −0.181 | 0.0028 |
| Our DFT code | r2scan+rvv10 (spin) | 500 | Cr8Sn4Cl40 | 28.507 | 6 | −94584.32622 | 1.7924 3.7217 | −0.183 | 0.0019 |
| Our DFT code | r2scan+rvv10 (spin) | 500 | Cr8Sn4Cl40 | 28.223 | 6 | −94584.35141 | 1.8851 3.8106 | −0.103 | 0.0063 |
| Our DFT code | r2scan+rvv10 (spin) | 500 | Cr8Sn4Cl40 | 28.187 | 6 | −94584.36485 | 1.8993 3.8218 | −0.070 | 0.0046 |
| Our DFT code | r2scan+rvv10 (spin) | 500 | Cr8Sn4Cl40 | 27.848 | 6 | −94584.39990 | 2.0186 3.9474 | 0.127 | 0.0044 |
| Our DFT code | r2scan+rvv10 (spin) | 500 | Cr8Sn4Cl40 | 27.664 | 6 | −94584.41268 | 2.0854 4.0210 | 0.228 | 0.0011 |
| Our DFT code | r2scan+rvv10 (spin) | 500 | Cr8Sn4Cl40 | 32.386 | 6 | −94579.15664 | 0.1295 1.7545 | −2.148 | 0.0031 |
| Our DFT code | r2scan+rvv10 (spin) | 500 | Cr8Sn4Cl40 | 32.715 | 6 | −94578.06462 | 0.0537 1.5879 | −2.241 | 0.0090 |
| Our DFT code | r2scan+rvv10 (spin) | 500 | Cr8Sn4Cl40 | 32.698 | 6 | −94578.06591 | 0.0532 1.5866 | −2.247 | 0.0109 |
| Our DFT code | r2scan+rvv10 (spin) | 500 | Cr8Sn4Cl40 | 32.665 | 6 | −94578.06603 | 0.0613 1.5974 | −2.249 | 0.0144 |
